# A swap for S123: Na3LiGa2Cu3Ag3I12

Its self-consistent runs, the preliminary ones and those for corrections included. Energies and band edges depend on the cutoff and k-points, and different programs and functionals share no zero. A gap that is reported also takes in k-points off these meshes
| Program | Functional | Cutoff (eV) | Cell | Å³/atom | k-points | Energy (eV) | Band edges on its mesh (eV) | Pressure (GPa) | Largest force (eV/Å) |
| --- | --- | --- | --- | --- | --- | --- | --- | --- | --- |
| Our DFT code | r2scan+rvv10 | 500 | Na6Li2Ag6Cu6Ga4I24 | 29.832 | 7 | −290542.19550 | 6.8940 8.5184 | −0.049 | 0.0596 |
| Our DFT code | r2scan+rvv10 | 500 | Na6Li2Ag6Cu6Ga4I24 | 29.846 | 7 | −290542.21136 | 6.8648 8.5414 | −0.000 | 0.0002 |
| Our DFT code | r2scan+rvv10 | 500 | Na6Li2Ag6Cu6Ga4I24 | 29.846 | 16 | −290542.21680 | 6.8638 8.5235 | −0.002 | 0.0018 |
| Our DFT code | r2scan+rvv10 | 500 | Na12Li4Ag12Cu12Ga8I48 | 29.846 | 3 | −581084.40459 | 6.8831 8.5616 | 0.010 | 0.0118 |
| Our DFT code | r2scan+rvv10 (spin) | 500 | Na12Li4Ag12Cu12Ga8I48 | 29.846 | 3 | −581084.40459 | 6.8831 8.5616 | 0.010 | 0.0118 |
| Our DFT code | r2scan+rvv10 | 500 | Na12Li4Ag12Cu12Ga8I48 | 29.846 | 3 | −581084.40492 | 6.8813 8.5697 | 0.008 | 0.0027 |
| Our DFT code | r2scan+rvv10 (spin) | 500 | Na12Li4Ag12Cu12Ga8I48 | 29.846 | 3 | −581084.40492 | 6.8812 8.5697 | 0.008 | 0.0027 |
| Our DFT code | r2scan+rvv10 (spin) | 500 | Na12Li4Ag12Cu12Ga8I48 | 29.846 | 3 | −581084.40492 | 6.8813 8.5697 | 0.008 | 0.0027 |
| Our DFT code | r2scan+rvv10 | 500 | Na12Li4Ag12Cu12Ga8I48 | 29.846 | 3 | −581084.38754 | 6.8613 8.5799 | −0.024 | 0.0045 |
| Our DFT code | r2scan+rvv10 (spin) | 500 | Na12Li4Ag12Cu12Ga8I48 | 29.846 | 3 | −581084.38754 | 6.8613 8.5798 | −0.024 | 0.0045 |
| Our DFT code | r2scan+rvv10 | 500 | Na6Li2Ag6Cu6Ga4I24 | 29.846 | 10 | −290542.21544 | 6.8643 8.5274 | −0.001 | 0.0019 |
| Our DFT code | r2scan+rvv10 | 500 | Na6Li2Ag6Cu6Ga4I24 | 29.846 | 7 | −290542.21136 | 6.8648 8.5414 |  |  |
| Our DFT code | r2scan+rvv10 | 500 | Na6Li2Ag6Cu6Ga4I24 | 29.846 | 5 | −290542.22356 | 6.8650 8.5833 | −0.007 | 0.0096 |
| Our DFT code | r2scan+rvv10 | 500 | Na12Li4Ag12Cu12Ga8I48 | 29.846 | 5 | −581084.39143 | 6.8825 8.5276 | 0.015 | 0.0126 |
| Our DFT code | r2scan+rvv10 | 500 | Na12Li4Ag12Cu12Ga8I48 | 29.846 | 5 | −581084.39139 | 6.8806 8.5354 | 0.012 | 0.0080 |
| Our DFT code | r2scan+rvv10 | 500 | Na12Li4Ag12Cu12Ga8I48 | 29.846 | 5 | −581084.36710 | 6.8604 8.5411 | −0.017 | 0.0107 |
| Our DFT code | r2scan+rvv10 | 500 | Na12Li4Ag12Cu12Ga8I48 | 29.846 | 3 | −581084.45275 | 6.8853 8.5693 | 0.023 | 0.0059 |
| Our DFT code | r2scan+rvv10 | 500 | Na12Li4Ag12Cu12Ga8I48 | 29.846 | 5 | −581084.43909 | 6.8847 8.5315 | 0.028 | 0.0112 |
